# Searches of neighbouring compositions: Ca2Hf3Se8S24

DFT here is VASP in r²SCAN+rVV10. “The potential” is a learned interatomic potential.

HfSeS2, as DFT relaxed it:
P-1; a 5.092, b 7.270, c 9.342, α 89.8, β 82.8, γ 89.9
Hf 2i 0.783 0.375 0.351
Hf 2i 0.214 0.124 0.649
Se 2i 0.619 0.126 0.158
Se 2i 0.960 0.373 0.839
S 2i 0.257 0.375 0.451
S 2i 0.044 0.127 0.197
S 2i 0.735 0.125 0.549
S 2i 0.402 0.374 0.804
Hf has 6 S at 2.57–2.72 Å; Se has 1 S at 2.23–2.24 Å.
Here and below, such counts are of S alone, and leave out any Se neighbours.

The relaxation of HfSeS2 on the coarser k-mesh, printed by the script:
step   energy/eV  volume/Å³  force/(eV/Å)  pressure/GPa  cycles
   1  -330.77159    340.033        0.0715         0.635      10
   2  -330.77762    346.866        0.0668        -0.107      11
   3  -330.78111    344.787        0.0071         0.051      11
   4  -330.83424    344.787        0.1014        -0.005      10
   5  -330.82213    337.922        0.1136         0.747      10
   6  -330.84169    343.114        0.0249         0.133      11
   7  -330.84195    343.067         0.005         0.074      13

VASP's OSZICAR for HfSeS2, on the final 5×3×3 k-mesh:
       N       E                     dE             d eps       ncg     rms          rms(c)
DAV:   1    -0.330929582622E+03   -0.33093E+03   -0.67926E+00  3956   0.104E+01    0.690E+01
DAV:   2    -0.330852295283E+03    0.77287E-01   -0.22499E-01  4808   0.189E+00    0.484E+01
DAV:   3    -0.330860931966E+03   -0.86367E-02   -0.22732E-01  4640   0.193E+00    0.104E+01
DAV:   4    -0.330841325371E+03    0.19607E-01   -0.71327E-02  4456   0.117E+00    0.286E+00
DAV:   5    -0.330842209524E+03   -0.88415E-03   -0.13510E-02  4640   0.291E-01    0.167E-01
DAV:   6    -0.330841942033E+03    0.26749E-03   -0.10058E-03  4488   0.133E-01    0.488E-01
DAV:   7    -0.330841959350E+03   -0.17317E-04   -0.36461E-04  4464   0.501E-02    0.378E-02
DAV:   8    -0.330841948371E+03    0.10979E-04   -0.30940E-05  4184   0.204E-02    0.561E-02
DAV:   9    -0.330841952340E+03   -0.39692E-05   -0.13486E-05  3400   0.967E-03
   1 F= -.33084195E+03 E0= -.33084195E+03  d E =-.645342E-31

Hf2SeS5, as DFT relaxed it:
P1; a 5.098, b 11.679, c 11.719, α 76.3, β 84.0, γ 84.0
Hf 0.678 0.654 0.695
Hf 0.103 0.682 0.970
Hf 0.671 0.405 0.944
Hf 0.100 0.430 0.220
Hf 0.673 0.153 0.195
Hf 0.104 0.182 0.470
Hf 0.678 0.905 0.445
Hf 0.106 0.931 0.721
Se 0.507 0.181 0.973
Se 0.840 0.652 0.189
Se 0.939 0.683 0.475
Se 0.848 0.153 0.691
S 0.265 0.892 0.932
S 0.920 0.442 0.737
S 0.858 0.891 0.929
S 0.513 0.446 0.732
S 0.154 0.705 0.745
S 0.627 0.631 0.920
S 0.932 0.200 0.990
S 0.282 0.636 0.175
S 0.623 0.380 0.170
S 0.147 0.455 0.994
S 0.262 0.393 0.430
S 0.919 0.946 0.233
S 0.856 0.391 0.429
S 0.512 0.941 0.238
S 0.151 0.204 0.244
S 0.628 0.132 0.420
S 0.497 0.700 0.490
S 0.290 0.136 0.674
S 0.632 0.881 0.671
S 0.151 0.955 0.495
Hf has 7 S at 2.57–2.72 Å; Se has 1 S at 2.23–2.24 Å; S–S contacts of 2.08 Å.

The relaxation of Hf2SeS5 on the coarser k-mesh, printed by the script:
step   energy/eV  volume/Å³  force/(eV/Å)  pressure/GPa  cycles
   1   -636.6868    662.306        0.3901         0.747      10
   2  -636.74189    675.618        0.3554        -0.008      11
   3  -636.86324    673.429        0.2899         0.199      12
   4  -636.93904    672.925        0.1802         0.233      12
   5  -636.97268    674.463         0.059         0.153      12
   6  -636.98067    675.362        0.0579         0.113      12
   7  -636.99331      676.7        0.0986         0.059      12
   8  -637.01584    677.367        0.1663          0.05      12
   9  -637.05197    677.608        0.2348         0.056      12
  10  -637.09944    677.335        0.2969         0.079      12
  11  -637.15192    676.477        0.3452         0.124      12
  12  -637.20487     674.92        0.3755         0.182      12
  13  -637.25615    672.703        0.3784         0.215      12
  14  -637.30992    670.114        0.3371         0.254      12
  15  -637.33566    666.035        0.4731        -0.095      11
  16  -637.33112    666.404        0.9417         0.184      13
  17   -637.3753    667.565         0.286         0.006      12
  18  -637.36725    665.706         0.391         0.129      11
  19  -637.38091    665.098        0.1273          0.21      13
  20  -637.38134     665.31         0.138          0.07      12
  21  -637.38248    665.775         0.082         0.033      13
  22  -637.38212    665.844        0.0985         0.148      13
  23  -637.38341    665.481        0.0465         0.087      13
  24  -637.38325    665.531        0.0655         0.099      14
  25  -637.38358    665.658        0.0121         0.075      14
  26  -637.09691    665.658        0.2608         0.186      10
  27  -637.09003    679.033        0.2789        -0.484      11
  28  -637.16714    671.222        0.0413         0.076      11
  29  -637.16965    671.881         0.021         0.097      12

VASP's OSZICAR for Hf2SeS5, on the final 5×2×2 k-mesh:
       N       E                     dE             d eps       ncg     rms          rms(c)
DAV:   1    -0.637272563198E+03   -0.63727E+03   -0.13375E+01  3923   0.107E+01    0.982E+01
DAV:   2    -0.637185427609E+03    0.87136E-01   -0.30149E-01  4624   0.152E+00    0.687E+01
DAV:   3    -0.637191150138E+03   -0.57225E-02   -0.31470E-01  4736   0.148E+00    0.149E+01
DAV:   4    -0.637169497590E+03    0.21653E-01   -0.94152E-02  4528   0.861E-01    0.393E+00
DAV:   5    -0.637169941386E+03   -0.44380E-03   -0.10477E-02  4560   0.197E-01    0.761E-01
DAV:   6    -0.637169681810E+03    0.25958E-03   -0.81023E-04  4608   0.794E-02    0.255E-01
DAV:   7    -0.637169685168E+03   -0.33580E-05   -0.23817E-04  4232   0.307E-02    0.276E-02
DAV:   8    -0.637169677068E+03    0.81003E-05   -0.12172E-05  2816   0.878E-03
   1 F= -.63716968E+03 E0= -.63716968E+03  d E =-.121192E-61

HfS4, as DFT relaxed it:
P-1; a 7.274, b 10.362, c 13.188, α 83.4, β 77.7, γ 89.5
Hf 2i 0.103 0.857 0.555
Hf 2i 0.397 0.143 0.445
Hf 2i 0.320 0.531 0.645
Hf 2i 0.179 0.468 0.356
S 2i 0.196 0.216 0.319
S 2i 0.305 0.784 0.681
S 2i 0.092 0.090 0.586
S 2i 0.516 0.531 0.787
S 2i 0.759 0.913 0.150
S 2i 0.266 0.248 0.926
S 2i 0.434 0.954 0.887
S 2i 0.380 0.377 0.489
S 2i 0.407 0.910 0.414
S 2i 0.451 0.637 0.289
S 2i 0.046 0.362 0.710
S 2i 0.121 0.622 0.510
S 2i 0.015 0.528 0.787
S 2i 0.171 0.694 0.969
S 2i 0.074 0.227 0.065
S 2i 0.701 0.159 0.980
Hf has 6 or 8 S at 2.49–2.71 Å; S–S contacts of 2.04–2.09 Å.

The relaxation of HfS4 on the coarser k-mesh, printed by the script:
step   energy/eV  volume/Å³  force/(eV/Å)  pressure/GPa  cycles
   1  -673.38935    955.128        0.1859         0.206      10
   2  -673.39212    969.783        0.1966        -0.019      10
   3  -673.41789    966.628        0.0331         0.009      12
   4  -673.41949     964.61        0.0146         0.093      13

VASP's OSZICAR for HfS4, on the final 3×3×2 k-mesh:
       N       E                     dE             d eps       ncg     rms          rms(c)
DAV:   1    -0.673666815443E+03   -0.67367E+03   -0.15070E+01  3920   0.103E+01    0.991E+01
DAV:   2    -0.673564257453E+03    0.10256E+00   -0.46941E-01  4640   0.163E+00    0.719E+01
DAV:   3    -0.673567706838E+03   -0.34494E-02   -0.43078E-01  4744   0.162E+00    0.225E+01
DAV:   4    -0.673539514304E+03    0.28193E-01   -0.11580E-01  4352   0.835E-01    0.269E+00
DAV:   5    -0.673539565650E+03   -0.51347E-04   -0.18501E-02  4720   0.292E-01    0.217E+00
DAV:   6    -0.673539401449E+03    0.16420E-03   -0.30490E-03  4624   0.133E-01    0.166E+00
DAV:   7    -0.673539476458E+03   -0.75010E-04   -0.10314E-03  4440   0.664E-02    0.245E-01
DAV:   8    -0.673539466911E+03    0.95473E-05   -0.20062E-04  4104   0.276E-02    0.701E-02
DAV:   9    -0.673539474888E+03   -0.79773E-05   -0.14487E-05  2848   0.962E-03
   1 F= -.67353947E+03 E0= -.67353947E+03  d E =-.611943E-43

CaS3, as DFT relaxed it:
P21/c; a 6.645, b 6.842, c 10.164, α 90.0, β 129.7, γ 90.0
Ca 4e 0.315 0.237 0.010
S 4e 0.477 0.879 0.654
S 4e 0.152 0.802 0.001
S 4e 0.154 0.899 0.808
Ca has 8 S at 2.81–3.15 Å; S–S contacts of 2.08 Å.

The relaxation of CaS3 on the coarser k-mesh, printed by the script:
step   energy/eV  volume/Å³  force/(eV/Å)  pressure/GPa  cycles
   1  -159.38169    354.959        0.0673         0.247       9
   2  -159.36477      362.1         0.066        -0.557      14
   3  -159.38751    355.141        0.0164         0.061      10
   4  -159.38846     355.53        0.0082         0.061      11

VASP's OSZICAR for CaS3, on the final 4×4×3 k-mesh:
       N       E                     dE             d eps       ncg     rms          rms(c)
DAV:   1    -0.159418023954E+03   -0.15942E+03   -0.40029E+00  4648   0.102E+01    0.322E+00
DAV:   2    -0.159401932922E+03    0.16091E-01   -0.24752E-01  5280   0.375E+00    0.208E+00
DAV:   3    -0.159391270546E+03    0.10662E-01   -0.35708E-02  5584   0.104E+00    0.143E+00
DAV:   4    -0.159389570228E+03    0.17003E-02   -0.93783E-03  5840   0.487E-01    0.251E-01
DAV:   5    -0.159389637899E+03   -0.67671E-04   -0.13204E-03  5264   0.173E-01    0.862E-02
DAV:   6    -0.159389622482E+03    0.15416E-04   -0.13558E-04  5408   0.829E-02    0.545E-02
DAV:   7    -0.159389619309E+03    0.31735E-05   -0.17159E-05  3720   0.222E-02
   1 F= -.15938962E+03 E0= -.15938962E+03  d E =-.142774E-22

HfSe2S, as DFT relaxed it:
P21/m; a 5.231, b 3.673, c 9.344, α 90.0, β 97.5, γ 90.0
Hf 2e 0.283 0.750 0.147
Se 2e 0.555 0.250 0.321
Se 2e 0.107 0.250 0.329
S 2e 0.762 0.750 0.048
Hf has 4 S at 2.58–2.78 Å; Se has 3 S at 3.43–3.68 Å, none of them bonded to it.

The relaxation of HfSe2S on the coarser k-mesh, printed by the script:
step   energy/eV  volume/Å³  force/(eV/Å)  pressure/GPa  cycles
   1  -177.53545    189.636        0.3033        -1.262      10
   2  -177.56957    185.856        0.3231        -0.925      10
   3  -177.65162    178.067        0.3163        -0.127      10
   4  -177.70109    174.177        0.3378         0.839      10
   5  -177.71526    173.356        0.1362         0.373      10
   6  -177.71651    174.515         0.125          0.03      15
   7  -177.71336    175.077        0.1525        -0.171      15
   8  -177.71867    173.923        0.0145         0.046       9
   9  -177.71889    173.849        0.0231         0.061      11
  10  -177.71912    174.024        0.0023         0.036      14
  11  -177.44964    174.024        0.3413         0.308       9
  12  -177.46419    177.524        0.3171        -0.323      11
  13  -177.37927    177.666        1.5332         2.196      11
  14   -177.5216    176.531        0.2606        -0.013      10
  15    -177.532    177.558        0.0713         0.163      21
  16  -177.53306    177.953        0.0126        -0.016      18

VASP's OSZICAR for HfSe2S, on the final 6×5×3 k-mesh:
       N       E                     dE             d eps       ncg     rms          rms(c)
DAV:   1    -0.177619879382E+03   -0.17762E+03   -0.31227E+00  2912   0.953E+00    0.492E+01
DAV:   2    -0.177537290111E+03    0.82589E-01   -0.19252E-01  3528   0.235E+00    0.348E+01
DAV:   3    -0.177547240515E+03   -0.99504E-02   -0.14800E-01  3424   0.218E+00    0.822E+00
DAV:   4    -0.177532808689E+03    0.14432E-01   -0.41987E-02  3292   0.123E+00    0.149E+00
DAV:   5    -0.177533261688E+03   -0.45300E-03   -0.10576E-02  3440   0.376E-01    0.135E-01
DAV:   6    -0.177533072613E+03    0.18907E-03   -0.10257E-03  3304   0.158E-01    0.214E-01
DAV:   7    -0.177533070814E+03    0.17987E-05   -0.23288E-04  3416   0.528E-02    0.857E-02
DAV:   8    -0.177533071664E+03   -0.84968E-06   -0.20367E-05  3108   0.218E-02
   1 F= -.17753307E+03 E0= -.17753307E+03  d E =-.114706E-50

HfSe3, as DFT relaxed it:
P21/m; a 5.392, b 3.729, c 9.478, α 90.0, β 97.7, γ 90.0
Hf 2e 0.286 0.250 0.656
Se 2e 0.887 0.250 0.169
Se 2e 0.237 0.750 0.447
Se 2e 0.549 0.750 0.825
Hf has 10 neighbours at 2.71–3.73 Å; Se has 3 or 4 neighbours at 2.36–2.87 Å.

The relaxation of HfSe3 on the coarser k-mesh, printed by the script:
step   energy/eV  volume/Å³  force/(eV/Å)  pressure/GPa  cycles
   1  -189.35432    198.998         0.243        -1.323       9
   2  -189.38222    195.034        0.2494        -0.971      11
   3   -189.4531    187.083        0.2276         0.221      10
   4  -189.47003    186.057        0.1841         0.487      11
   5  -189.47436    185.651        0.0383          0.05      10
   6  -189.47472    185.751        0.0299         0.018      14
   7  -189.47485    185.719        0.0102         0.023      11
   8  -189.34438    185.719        0.3078         0.204      10
   9  -189.34761    189.454        0.2888        -0.406      11
  10  -189.38611    188.857        0.1743          0.15      11
  11   -189.3678    188.073        0.1565          0.18      12
  12  -189.39142    189.006        0.1229        -0.065      15
  13  -189.39428    188.866        0.0139         0.029      11

VASP's OSZICAR for HfSe3, on the final 6×5×3 k-mesh:
       N       E                     dE             d eps       ncg     rms          rms(c)
DAV:   1    -0.189468138251E+03   -0.18947E+03   -0.30474E+00  2836   0.933E+00    0.499E+01
DAV:   2    -0.189397145555E+03    0.70993E-01   -0.16623E-01  3664   0.204E+00    0.354E+01
DAV:   3    -0.189402741814E+03   -0.55963E-02   -0.11440E-01  3456   0.179E+00    0.856E+00
DAV:   4    -0.189394223779E+03    0.85180E-02   -0.27634E-02  3312   0.927E-01    0.129E+00
DAV:   5    -0.189394363429E+03   -0.13965E-03   -0.47584E-03  3440   0.269E-01    0.107E-01
DAV:   6    -0.189394294937E+03    0.68492E-04   -0.52579E-04  3304   0.101E-01    0.561E-02
DAV:   7    -0.189394278608E+03    0.16329E-04   -0.12283E-04  3392   0.430E-02    0.143E-02
DAV:   8    -0.189394279776E+03   -0.11678E-05   -0.20739E-05  2952   0.180E-02
   1 F= -.18939428E+03 E0= -.18939428E+03  d E =-.590180E-16

The lowest states of the two searches for Hf4SeS11, in the potential:
group  atoms  Å³/atom  meV/atom
P1        64    23.84       0.0
P1        64    23.50       0.8
P1        64    23.61       0.8
P1        64    23.93       1.2
P1        64    23.80       1.4
P1        64    23.81       1.7
P1        64    23.54       2.2
P1        64    23.55       2.6
P1        64    23.59       2.8
P1        64    23.88       3.4
P1        64    23.78       4.0
P1        64    23.57       4.5

The lowest of them:
P1; a 6.287, b 7.243, c 33.591, α 93.2, β 92.1, γ 90.0
Hf 0.985 0.904 0.645
Hf 0.590 0.793 0.167
Hf 0.555 0.746 0.993
Hf 0.020 0.950 0.819
Hf 0.486 0.653 0.645
Hf 0.091 0.043 0.168
Hf 0.055 0.996 0.993
Hf 0.520 0.700 0.819
Hf 0.987 0.404 0.645
Hf 0.590 0.292 0.167
Hf 0.555 0.246 0.993
Hf 0.020 0.450 0.819
Hf 0.486 0.155 0.645
Hf 0.091 0.542 0.167
Hf 0.055 0.496 0.993
Hf 0.520 0.200 0.819
Se 0.726 0.043 0.430
Se 0.898 0.652 0.316
Se 0.495 0.395 0.378
Se 0.010 0.189 0.341
S 0.015 0.577 0.489
S 0.810 0.643 0.602
S 0.407 0.670 0.357
S 0.414 0.031 0.124
S 0.880 0.735 0.950
S 0.845 0.688 0.776
S 0.321 0.475 0.487
S 0.765 0.053 0.211
S 0.730 0.007 0.036
S 0.195 0.711 0.862
S 0.161 0.665 0.688
S 0.922 0.607 0.430
S 0.310 0.892 0.603
S 0.557 0.699 0.304
S 0.916 0.782 0.125
S 0.380 0.985 0.950
S 0.345 0.938 0.776
S 0.007 0.871 0.417
S 0.266 0.803 0.211
S 0.230 0.757 0.036
S 0.695 0.961 0.862
S 0.660 0.916 0.688
S 0.567 0.921 0.517
S 0.811 0.143 0.602
S 0.358 0.188 0.333
S 0.415 0.531 0.124
S 0.880 0.235 0.950
S 0.845 0.188 0.776
S 0.759 0.111 0.495
S 0.765 0.554 0.210
S 0.730 0.507 0.036
S 0.195 0.211 0.862
S 0.161 0.166 0.688
S 0.261 0.052 0.515
S 0.311 0.393 0.602
S 0.911 0.360 0.292
S 0.916 0.280 0.125
S 0.380 0.485 0.950
S 0.345 0.438 0.776
S 0.267 0.203 0.466
S 0.267 0.304 0.211
S 0.230 0.257 0.036
S 0.695 0.461 0.862
S 0.662 0.415 0.688
Hf has 6 S at 2.53–2.55 Å; Se has 2 S at 2.19–2.23 Å; S–S contacts of 2.01–2.15 Å.

The lowest states of the two searches for Hf2SeS5, in the potential:
group  atoms  Å³/atom  meV/atom
P1        32    20.70       0.0
Pmc21     16    20.60       0.5
P1        16    20.74       0.7
P1        16    20.74       0.7
Pm        16    20.70       1.5
Pmc21     16    20.80       2.5
Cm        32    20.38      20.9
P1        32    20.52      21.0
Pm        16    20.23      21.1
P1        16    20.27      36.9
Pmc21     16    20.53      41.4
P1        16    20.05      48.4

The lowest of them:
P1; a 5.105, b 11.570, c 11.599, α 77.0, β 84.4, γ 84.4
Hf 0.107 0.347 0.306
Hf 0.674 0.318 0.029
Hf 0.103 0.596 0.056
Hf 0.673 0.568 0.778
Hf 0.105 0.847 0.806
Hf 0.673 0.817 0.529
Hf 0.106 0.096 0.557
Hf 0.675 0.069 0.279
Se 0.850 0.818 0.027
Se 0.508 0.345 0.807
Se 0.270 0.320 0.529
Se 0.507 0.846 0.307
S 0.918 0.108 0.068
S 0.269 0.560 0.266
S 0.511 0.106 0.068
S 0.862 0.556 0.269
S 0.629 0.297 0.256
S 0.152 0.368 0.079
S 0.288 0.802 0.012
S 0.932 0.362 0.823
S 0.149 0.619 0.829
S 0.625 0.545 0.006
S 0.914 0.606 0.567
S 0.270 0.056 0.770
S 0.506 0.607 0.568
S 0.862 0.059 0.766
S 0.628 0.796 0.756
S 0.151 0.868 0.579
S 0.847 0.302 0.512
S 0.931 0.862 0.323
S 0.154 0.119 0.329
S 0.626 0.046 0.507
Hf has 7 S at 2.57–2.72 Å; Se has 1 S at 2.22 Å; S–S contacts of 2.08 Å.

The lowest states of the two searches for HfSeS2, in the potential:
group  atoms  Å³/atom  meV/atom
P-1       16    21.25       0.0
Cm        16    21.12       0.1
Pm        16    21.13       0.1
P21/m      8    21.01       0.6
P21/m      8    21.01       0.6
P1        32    21.28       1.2
Pm         8    21.15       1.9
Pm         8    21.15       1.9
Pm        24    21.20       2.6
Pm        16    21.30       2.7
P1        32    21.07       3.0
P21/m      8    21.35       3.7

The lowest of them:
P-1; a 5.115, b 7.246, c 9.250, α 89.8, β 82.7, γ 89.9
Hf 2i 0.783 0.375 0.350
Hf 2i 0.214 0.124 0.650
Se 2i 0.622 0.126 0.157
Se 2i 0.961 0.373 0.840
S 2i 0.258 0.375 0.450
S 2i 0.043 0.127 0.193
S 2i 0.735 0.125 0.551
S 2i 0.399 0.374 0.808
Hf has 6 S at 2.58–2.73 Å; Se has 1 S at 2.22 Å.

The lowest states of the two searches for HfSe2S, in the potential:
group  atoms  Å³/atom  meV/atom
P21/m      8    21.99       0.0
Pnma      16    21.99       0.0
Pm        16    22.07      12.3
Pm        16    22.12      18.9
Pm        16    22.13      19.3
Pm        16    22.29      21.1
Pm        16    22.25      21.1
Pm         8    22.15      25.2
Pm         8    22.16      25.2
Pm         8    22.30      27.1
Pm        32    22.21      28.9
Pnma      16    22.54      33.3

The lowest of them:
P21/m; a 5.253, b 3.659, c 9.235, α 90.0, β 97.6, γ 90.0
Hf 2e 0.717 0.750 0.853
Se 2e 0.449 0.250 0.675
Se 2e 0.108 0.750 0.331
S 2e 0.762 0.250 0.050
Hf has 4 S at 2.57–2.78 Å; Se has 3 S at 3.43–3.67 Å, none of them bonded to it.

The lowest states of the two searches for HfS4, in the potential:
group   atoms  Å³/atom  meV/atom
P-1        40    23.88       0.0
P-1        40    25.12      10.4
C2/c       10    19.46      24.4
C2/c       10    19.45      24.4
P-1        20    19.49      24.5
P4/nbm     10    19.52      24.7
P4/nbm     10    19.52      24.7
P-1        30    19.53      25.3
P1         20    24.08      32.2
P1         20    24.98      33.9
P1         20    24.74      36.8
P1         20    24.73      36.9

The lowest of them:
P1; a 7.239, b 10.358, c 13.138, α 83.4, β 77.5, γ 89.5
Hf 0.369 0.356 0.556
Hf 0.663 0.643 0.445
Hf 0.585 0.030 0.646
Hf 0.446 0.968 0.356
Hf 0.869 0.356 0.556
Hf 0.163 0.643 0.445
Hf 0.086 0.031 0.645
Hf 0.947 0.969 0.355
S 0.463 0.716 0.318
S 0.568 0.282 0.683
S 0.357 0.590 0.587
S 0.780 0.029 0.789
S 0.030 0.412 0.150
S 0.531 0.747 0.927
S 0.699 0.457 0.887
S 0.646 0.877 0.490
S 0.001 0.252 0.074
S 0.752 0.970 0.212
S 0.501 0.588 0.851
S 0.832 0.543 0.114
S 0.675 0.409 0.414
S 0.718 0.137 0.289
S 0.311 0.860 0.712
S 0.387 0.122 0.511
S 0.964 0.717 0.318
S 0.069 0.283 0.683
S 0.857 0.590 0.587
S 0.279 0.026 0.789
S 0.438 0.196 0.969
S 0.337 0.723 0.068
S 0.970 0.655 0.979
S 0.145 0.877 0.490
S 0.194 0.277 0.933
S 0.253 0.973 0.212
S 0.094 0.804 0.032
S 0.562 0.345 0.022
S 0.175 0.409 0.414
S 0.221 0.139 0.289
S 0.814 0.862 0.712
S 0.886 0.122 0.511
Hf has 6 or 8 S at 2.49–2.71 Å; S–S contacts of 2.05–2.09 Å.

The lowest states of the two searches for CaS3, in the potential:
group  atoms  Å³/atom  meV/atom
P21/c     16    22.18       0.0
P21/c     16    22.18       0.0
Pbcn      16    22.47       2.4
Pbcn      16    22.48       2.4
Pc         8    21.84       9.9
Pc         8    21.84       9.9
Pc        24    21.86      11.3
Pca21     16    21.89      11.7
Pca21     16    21.89      11.7
Cc         8    21.92      13.1
Cc         8    21.92      13.1
P1        24    21.94      15.1

The lowest of them:
P21/c; a 6.659, b 6.861, c 10.120, α 90.0, β 129.8, γ 90.0
Ca 4e 0.316 0.739 0.509
S 4e 0.476 0.378 0.154
S 4e 0.150 0.301 0.503
S 4e 0.153 0.399 0.310
Ca has 8 S at 2.81–3.19 Å; S–S contacts of 2.07–2.08 Å.

The lowest states of the two searches for CaS4, in the potential:
group    atoms  Å³/atom  meV/atom
P-1         10    22.33       0.0
P-1         10    22.33       0.0
P21/c       20    22.39       1.5
P21/c       20    22.39       1.5
P1          20    22.34       3.4
P1          20    22.33       3.4
P1          20    23.16       4.2
P212121     20    22.11       5.9
P21/c       20    22.35       5.9
P21/c       20    22.35       5.9
P21/c       20    22.37       6.3
P1          20    21.78       9.9

The lowest of them:
P-1; a 4.977, b 6.425, c 7.113, α 80.0, β 86.5, γ 86.6
Ca 2i 0.264 0.402 0.289
S 2i 0.699 0.909 0.211
S 2i 0.706 0.065 0.726
S 2i 0.236 0.376 0.889
S 2i 0.244 0.718 0.528
Ca has 7 S at 2.84–3.04 Å; S–S contacts of 2.05–2.10 Å.

The lowest states of the two searches for CaSeS3, in the potential:
group  atoms  Å³/atom  meV/atom
P-1       10    22.84       0.0
P1        30    23.80       1.4
P21/c     20    22.90       1.9
P1        20    22.86       1.9
P1        20    26.04       2.0
P21       10    22.87       2.3
P21/c     20    22.83       3.5
P1        20    22.66       3.8
P-1       20    23.30       4.8
P1        20    25.57       5.6
P1        20    25.98       6.3
P1        10    23.11       8.2

The lowest of them:
P-1; a 5.071, b 6.387, c 7.199, α 78.9, β 87.0, γ 88.0
Ca 2i 0.740 0.089 0.713
Se 2i 0.715 0.425 0.213
S 2i 0.288 0.437 0.284
S 2i 0.235 0.879 0.892
S 2i 0.248 0.212 0.538
Ca has 8 S at 2.87–3.37 Å; Se has 2 S at 2.20–2.22 Å; S–S contacts of 2.10 Å.

The lowest states of the two searches for CaHfS4, in the potential:
group  atoms  Å³/atom  meV/atom
P21/c     24    20.57       0.0
C2/c      12    22.21       0.8
P-1       12    21.08       5.1
P-1       12    21.79      14.3
P21/c     24    21.84      15.7
P-1       24    21.84      16.8
C2/c      24    21.82      17.6
Cmc21     12    19.26      18.0
Cmc21     12    19.25      18.0
P-1       12    21.34      18.5
P2/c      24    21.36      20.1
P-1       24    21.54      22.5

The lowest of them:
P21/c; a 8.998, b 6.439, c 9.562, α 90.0, β 117.0, γ 90.0
Ca 4e 0.813 0.776 0.343
Hf 4e 0.599 0.260 0.116
S 4e 0.872 0.225 0.371
S 4e 0.884 0.100 0.176
S 4e 0.693 0.909 0.552
S 4e 0.527 0.425 0.341
Ca has 7 S at 2.75–3.03 Å; Hf has 7 S at 2.48–2.73 Å; S–S contacts of 2.08 Å.

The lowest states of the two searches for CaHfS5, in the potential:
group  atoms  Å³/atom  meV/atom
P21       14    22.44       0.0
P21       28    22.39       7.2
P1        14    21.76       8.2
P21/c     28    21.56       9.4
P1        28    22.57      13.0
P1        28    22.82      14.0
P21       28    22.94      15.5
P21       28    22.94      15.5
P1        28    22.78      17.9
Pmn21     28    21.62      19.4
P1        28    22.36      19.8
P1        28    22.72      19.8

The lowest of them:
P21; a 6.874, b 6.366, c 7.938, α 90.0, β 115.3, γ 90.0
Ca 2a 0.088 0.968 0.180
Hf 2a 0.440 0.094 0.879
S 2a 0.668 0.925 0.340
S 2a 0.470 0.717 0.394
S 2a 0.081 0.214 0.605
S 2a 0.218 0.791 0.911
S 2a 0.306 0.291 0.089
Ca has 6 S at 2.81–2.93 Å; Hf has 7 S at 2.54–2.62 Å; S–S contacts of 2.07–2.08 Å.

The lowest states of the two searches for CaHfS6, in the potential:
group  atoms  Å³/atom  meV/atom
Cc        16    20.83       0.0
Cc        16    20.83       0.0
P1        32    20.92       4.8
P1        32    21.15      17.3
P1        32    20.84      21.7
P1        16    21.65      29.3
P1        16    21.65      29.3
P1        16    20.86      32.4
P1        32    21.12      36.1
P1        32    21.23      37.2
P1        32    21.14      40.2
P1        48    21.63      41.1

The lowest of them:
Cc; a 7.543, b 12.375, c 7.229, α 90.0, β 98.9, γ 90.0
Ca 4a 0.512 0.168 0.988
Hf 4a 0.494 0.486 0.743
S 4a 0.397 0.351 0.476
S 4a 0.648 0.969 0.797
S 4a 0.838 0.885 0.981
S 4a 0.609 0.295 0.671
S 4a 0.202 0.150 0.710
S 4a 0.252 0.026 0.531
Ca has 8 S at 2.85–3.15 Å; Hf has 9 S at 2.56–2.80 Å; S–S contacts of 2.08–2.09 Å.

The lowest states of the two searches for Ca2Hf3S14, in the potential:
group  atoms  Å³/atom  meV/atom
P1        19    23.04       0.0
P1        19    22.95       3.1
P1        19    23.52       3.6
P1        38    22.98       9.8
P1        19    23.54      10.4
P1        19    22.44      10.4
P1        19    22.82      20.1
R3        19    22.92      23.6
P1        19    23.12      25.6
P1        19    23.34      27.9
P1        19    23.14      27.9
P1        19    23.34      28.0

The lowest of them:
P1; a 6.354, b 7.194, c 10.645, α 104.3, β 100.2, γ 105.8
Ca 0.356 0.529 0.399
Ca 0.026 0.816 0.990
Hf 0.611 0.937 0.215
Hf 0.192 0.016 0.415
Hf 0.790 0.141 0.605
S 0.851 0.362 0.847
S 0.530 0.713 0.966
S 0.018 0.713 0.698
S 0.367 0.356 0.115
S 0.005 0.119 0.217
S 0.581 0.226 0.397
S 0.163 0.324 0.573
S 0.730 0.490 0.710
S 0.455 0.100 0.043
S 0.398 0.906 0.586
S 0.958 0.979 0.776
S 0.642 0.579 0.102
S 0.220 0.729 0.222
S 0.794 0.830 0.420
Ca has 7 or 9 S at 2.79–3.17 Å; Hf has 6 or 7 S at 2.46–2.67 Å; S–S contacts of 2.05–2.13 Å.
